# Thermodynamic integration for S9: RbYbAu3

Its self-consistent runs, the preliminary ones and those for corrections included. Energies and band edges depend on the cutoff and k-points, and different programs and functionals share no zero
| Program | Functional | Cutoff (eV) | Cell | Å³/atom | k-points | Energy (eV) | Pressure (GPa) | Largest force (eV/Å) |
| --- | --- | --- | --- | --- | --- | --- | --- | --- |
| VASP | r2scan+rvv10 | 600 | Rb2Yb2Au6 | 30.275 | 91 | −403.48863 | 0.040 | 0.0336 |
| VASP | r2scan+rvv10 | 600 | Rb4Yb4Au12 | 43.486 | 19 | −795.38464 | −2.879 | 2.3249 |
| VASP | r2scan+rvv10 | 600 | Rb4Yb4Au12 | 33.091 | 19 | −805.18567 | −1.900 | 1.1306 |
| VASP | r2scan+rvv10 | 600 | Rb4Yb4Au12 | 59.166 | 19 | −793.68782 | −2.837 | 4.2367 |
| VASP | r2scan+rvv10 | 600 | Rb4Yb4Au12 | 37.619 | 19 | −798.56402 | −0.622 | 1.7953 |
| VASP | r2scan+rvv10 | 600 | Rb4Yb4Au12 | 41.341 | 19 | −799.85895 | −1.207 | 2.4400 |
| VASP | r2scan+rvv10 | 600 | Rb4Yb4Au12 | 38.206 | 19 | −798.00477 | −1.527 | 3.1094 |
| VASP | r2scan+rvv10 | 600 | Rb4Yb4Au12 | 35.403 | 19 | −802.73145 | −4.847 | 1.8714 |
| VASP | r2scan+rvv10 | 600 | Rb4Yb4Au12 | 30.310 | 19 | −805.54535 | 1.217 | 1.6957 |
| VASP | r2scan+rvv10 | 600 | Rb4Yb4Au12 | 35.002 | 19 | −804.99473 | −3.316 | 1.3403 |
| VASP | r2scan+rvv10 | 600 | Rb4Yb4Au12 | 34.727 | 19 | −804.51006 | −2.104 | 1.7829 |
| VASP | r2scan+rvv10 | 600 | Rb4Yb4Au12 | 40.929 | 19 | −795.46539 | −1.386 | 1.7555 |
| VASP | r2scan+rvv10 | 600 | Rb4Yb4Au12 | 36.540 | 19 | −803.85194 | −2.217 | 1.3795 |
| VASP | r2scan+rvv10 | 600 | Rb4Yb4Au12 | 42.400 | 19 | −792.52319 | −0.967 | 2.7277 |
